# A search for the first reaction for F1-1: KGdAl8O14

Its self-consistent runs, the preliminary ones and those for corrections included. Energies and band edges depend on the cutoff and k-points, and different programs and functionals share no zero
| Program | Functional | Cutoff (eV) | Cell | Å³/atom | k-points | Energy (eV) | Pressure (GPa) | Largest force (eV/Å) |
| --- | --- | --- | --- | --- | --- | --- | --- | --- |
| VASP | r2scan+rvv10 (spin) | 500 | Al4O6 | 8.514 | 13 | −95.09788 |  | 0.0294 |
| VASP | r2scan+rvv10 | 600 | Al4O6 | 8.441 | 10 | −95.10422 | 0.030 | 0.0027 |
| VASP | r2scan+rvv10 | 600 | Al4O6 | 8.441 | 32 | −95.10554 | 0.064 | 0.0028 |
| VASP | r2scan+rvv10 (spin) | 500 | Gd4Al4O12 | 10.325 | 10 | −330.23234 |  | 0.0381 |
| VASP | r2scan+rvv10 (spin) | 600 | Gd4Al4O12 | 10.267 | 8 | −330.27771 | 0.022 | 0.0041 |
| VASP | r2scan+rvv10 (spin) | 500 | Gd4Al4O12 | 10.267 | 10 | −330.24620 |  | 0.0051 |
| VASP | r2scan+rvv10 (spin) | 500 | Gd4Al4O12 | 10.267 | 10 | −330.23663 |  | 0.0046 |
| VASP | r2scan+rvv10 (spin) | 500 | Gd4Al4O12 | 10.267 | 10 | −330.24016 |  | 0.0046 |
| VASP | r2scan+rvv10 (spin) | 600 | Gd4Al4O12 | 10.267 | 26 | −330.28981 | −0.015 | 0.0049 |
| VASP | r2scan+rvv10 (spin) | 500 | K16Al16O32 | 14.321 | 4 | −604.81693 |  | 0.1007 |
| VASP | r2scan+rvv10 | 600 | K16Al16O32 | 14.055 | 3 | −604.88695 | −0.032 | 0.0154 |
| VASP | r2scan+rvv10 | 600 | K16Al16O32 | 14.055 | 12 | −604.89090 | −0.039 | 0.0165 |
| VASP | r2scan+rvv10 (spin) | 500 | K2Al22O34 | 10.652 | 4 | −550.91086 |  | 0.0775 |
| VASP | r2scan+rvv10 | 600 | K2Al22O34 | 10.560 | 3 | −550.91784 | 0.015 | 0.0062 |
| VASP | r2scan+rvv10 | 600 | K2Al22O34 | 10.560 | 12 | −550.92272 | 0.005 | 0.0052 |
| VASP | r2scan+rvv10 (spin) | 500 | K1Pt5 | 18.597 | 12 | −263.88272 |  | 0.0000 |
| VASP | r2scan+rvv10 | 600 | K1Pt5 | 18.456 | 12 | −263.92660 | 0.026 | 0.0000 |
| VASP | r2scan+rvv10 (spin) | 500 | K1Pt5 | 18.456 | 35 | −263.97920 |  | 0.0000 |
| VASP | r2scan+rvv10 | 500 | K1Pt5 | 18.456 | 35 | −263.97920 |  | 0.0000 |
| VASP | r2scan+rvv10 | 600 | K1Pt5 | 18.456 | 60 | −264.01860 | −0.071 | 0.0000 |
| VASP | r2scan+rvv10 | 600 | K1Pt5 | 18.358 | 60 | −264.03086 | 0.062 | 0.0000 |
| VASP | r2scan+rvv10 (spin) | 500 | O4Al2Pt2 | 10.385 | 16 | −156.35214 |  | 0.0194 |
| VASP | r2scan+rvv10 | 600 | O4Al2Pt2 | 10.265 | 20 | −156.56386 | 0.238 | 0.0010 |
| VASP | r2scan+rvv10 (spin) | 500 | O4Al2Pt2 | 10.265 | 24 | −156.52390 |  | 0.0195 |
| VASP | r2scan+rvv10 | 500 | O4Al2Pt2 | 10.265 | 24 | −156.52390 |  | 0.0179 |
| VASP | r2scan+rvv10 (spin) | 500 | O4Al2Pt2 | 10.265 | 24 | −156.52390 |  | 0.0159 |
| VASP | r2scan+rvv10 (spin) | 500 | O8Al4Pt4 | 10.265 | 36 | −312.98518 |  | 0.0321 |
| VASP | r2scan+rvv10 | 500 | O4Al2Pt2 | 10.265 | 28 | −156.49312 |  | 0.0303 |
| VASP | r2scan+rvv10 | 600 | O4Al2Pt2 | 10.265 | 72 | −156.54970 | 0.423 | 0.0106 |
